# A search for the first reaction for S1: Ga3CoCl6

Its self-consistent runs, the preliminary ones and those for corrections included. Energies and band edges depend on the cutoff and k-points, and different programs and functionals share no zero
| Program | Functional | Cutoff (eV) | Cell | Å³/atom | k-points | Energy (eV) | Pressure (GPa) | Largest force (eV/Å) |
| --- | --- | --- | --- | --- | --- | --- | --- | --- |
| VASP | r2scan+rvv10 (spin) | 500 | Ga2Cl4 | 33.356 | 13 | −52.08008 |  | 0.0808 |
| VASP | r2scan+rvv10 | 600 | Ga2Cl4 | 26.085 | 14 | −52.34319 | 0.002 | 0.0257 |
| VASP | r2scan+rvv10 | 600 | Ga2Cl4 | 26.052 | 14 | −52.34869 | −0.006 | 0.0055 |
| VASP | r2scan+rvv10 | 600 | Ga2Cl4 | 26.052 | 74 | −52.34898 | 0.060 | 0.0069 |
| VASP | r2scan+rvv10 (spin) | 500 | Ga8Cl16 | 28.628 | 6 | −208.41848 |  | 0.0902 |
| VASP | r2scan+rvv10 | 600 | Ga8Cl16 | 26.323 | 5 | −208.68210 | −0.039 | 0.0058 |
| VASP | r2scan+rvv10 | 600 | Ga8Cl16 | 26.323 | 16 | −208.68247 | 0.005 | 0.0064 |
| VASP | r2scan+rvv10 (spin) | 500 | Ga2P6 | 17.612 | 8 | −75.95983 |  | 0.2779 |
| VASP | r2scan+rvv10 | 600 | Ga2P6 | 17.516 | 12 | −75.99696 | 0.045 | 0.0128 |
| VASP | r2scan+rvv10 | 600 | Ga2P6 | 17.516 | 58 | −76.08282 | 0.141 | 0.0574 |
| VASP | r2scan+rvv10 (spin) | 500 | Ga1P1 | 20.194 | 10 | −20.81963 |  | 0.0000 |
| VASP | r2scan+rvv10 | 600 | Ga1P1 | 20.194 | 8 | −20.72876 | −0.029 | 0.0000 |
| VASP | r2scan+rvv10 | 600 | Ga1P1 | 20.194 | 29 | −20.86275 | −0.456 | 0.0000 |
| VASP | r2scan+rvv10 (spin) | 500 | Ga2P2 | 20.225 | 10 | −41.63101 |  | 0.0260 |
| VASP | r2scan+rvv10 | 600 | Ga2P2 | 20.152 | 8 | −41.53986 | 0.024 | 0.0051 |
| VASP | r2scan+rvv10 | 600 | Ga2P2 | 20.152 | 30 | −41.68630 | −0.246 | 0.0084 |
| VASP | r2scan+rvv10 (spin) | 500 | Ga2P2 | 20.269 | 10 | −41.11311 |  | 0.0640 |
| VASP | r2scan+rvv10 | 600 | Ga2P2 | 20.173 | 10 | −41.11874 | −0.017 | 0.0066 |
| VASP | r2scan+rvv10 | 600 | Ga2P2 | 20.173 | 35 | −41.12579 | 0.034 | 0.0225 |
| VASP | r2scan+rvv10 (spin) | 500 | Ga12Co4 | 15.299 | 6 | −190.38623 |  | 0.0238 |
| VASP | r2scan+rvv10 | 600 | Ga12Co4 | 15.113 | 9 | −190.54508 | 0.071 | 0.0195 |
| VASP | r2scan+rvv10 (spin) | 500 | Ga12Co4 | 15.113 | 18 | −190.37099 |  | 0.0378 |
| VASP | r2scan+rvv10 | 500 | Ga12Co4 | 15.113 | 18 | −190.37103 |  | 0.0380 |
| VASP | r2scan+rvv10 | 600 | Ga12Co4 | 15.113 | 30 | −190.54204 | −0.029 | 0.0320 |
| VASP | r2scan+rvv10 (spin) | 500 | Co4P4 | 11.232 | 16 | −95.21732 |  | 0.1832 |
| VASP | r2scan+rvv10 (spin) | 600 | Co4P4 | 11.212 | 24 | −95.38631 | 0.120 | 0.0079 |
| VASP | r2scan+rvv10 | 500 | Co4P4 | 11.212 | 60 | −95.16258 |  | 0.3302 |
| VASP | r2scan+rvv10 (spin) | 500 | Co4P4 | 11.212 | 60 | −95.22918 |  | 0.0340 |
| VASP | r2scan+rvv10 (spin) | 500 | Co4P4 | 11.212 | 60 | −95.16258 |  | 0.3323 |
| VASP | r2scan+rvv10 (spin) | 500 | Co4P4 | 11.212 | 60 | −95.16496 |  | 0.3015 |
| VASP | r2scan+rvv10 (spin) | 500 | Co8P8 | 11.212 | 40 | −190.37807 |  | 0.1793 |
| VASP | r2scan+rvv10 (spin) | 500 | Co8P8 | 11.212 | 48 | −190.37185 |  | 0.1613 |
| VASP | r2scan+rvv10 (spin) | 500 | Co4P4 | 11.212 | 63 | −95.22836 |  | 0.0571 |
| VASP | r2scan+rvv10 (spin) | 600 | Co4P4 | 11.212 | 100 | −95.39745 | −0.013 | 0.0476 |
| VASP | r2scan+rvv10 (spin) | 500 | P1Co2 | 11.054 | 10 | −37.98998 |  | 0.0000 |
| VASP | r2scan+rvv10 (spin) | 600 | P1Co2 | 11.000 | 16 | −38.10002 | 0.062 | 0.0000 |
| VASP | r2scan+rvv10 (spin) | 600 | P1Co2 | 10.999 | 16 | −38.10010 | 0.343 | 0.0000 |
| VASP | r2scan+rvv10 (spin) | 500 | P1Co2 | 11.000 | 35 | −38.03916 |  | 0.0000 |
| VASP | r2scan+rvv10 | 500 | P1Co2 | 11.000 | 35 | −38.03916 |  | 0.0000 |
| VASP | r2scan+rvv10 | 600 | P1Co2 | 11.000 | 120 | −38.10695 | 0.024 | 0.0000 |
